# A search under pressure: LaYb2Ge3F19

DFT here is VASP in r²SCAN+rVV10.

YbF3 at 5 GPa, as DFT relaxed it:
Pnma; a 6.193, b 6.692, c 4.256, α 90.0, β 90.0, γ 90.0
Yb 4c 0.632 0.250 0.435
F 4c 0.980 0.250 0.585
F 8d 0.167 0.562 0.881
Yb has 9 F at 2.23–2.41 Å.

VASP's OSZICAR for YbF3 at 5 GPa, and the stress from its OUTCAR, to which the script adds a correction for the finite basis (the Pulay stress):
       N       E                     dE             d eps       ncg     rms          rms(c)
DAV:   1    -0.239439959460E+03   -0.23944E+03   -0.13868E-04 26990   0.759E-02    0.893E-02
DAV:   2    -0.239439961277E+03   -0.18171E-05   -0.15679E-05 17610   0.286E-02    0.846E-02
DAV:   3    -0.239439962550E+03   -0.12730E-05   -0.28943E-06 13650   0.382E-02    0.663E-02
DAV:   4    -0.239439966612E+03   -0.40623E-05   -0.30846E-06 10760   0.121E-01    0.378E-02
DAV:   5    -0.239439967290E+03   -0.67728E-06   -0.30090E-06 10810   0.176E-02
   1 F= -.23943997E+03 E0= -.23943997E+03  d E =-.645457E-49  mag=     4.0000
  in kB      41.76035    41.27252    40.79532     0.00000     0.00000     0.00000
  external pressure =       41.28 kB  Pullay stress =        0.00 kB

Ge at 5 GPa, as DFT relaxed it:
Fd-3m (origin choice 1); a 5.548, b 5.548, c 5.548, α 90.0, β 90.0, γ 90.0
Ge 8b 0.000 0.000 0.500
Ge has 4 neighbours at 2.40 Å.

VASP's OSZICAR for Ge at 5 GPa, and the stress from its OUTCAR, to which the script adds a correction for the finite basis (the Pulay stress):
       N       E                     dE             d eps       ncg     rms          rms(c)
DAV:   1    -0.268600354909E+02   -0.26860E+02   -0.47040E-01  3392   0.970E+00    0.509E-01
DAV:   2    -0.268585889812E+02    0.14465E-02   -0.54937E-02  5040   0.362E+00    0.682E-01
DAV:   3    -0.268587855582E+02   -0.19658E-03   -0.88327E-04  4560   0.374E-01    0.555E-01
DAV:   4    -0.268592576568E+02   -0.47210E-03   -0.74765E-04  4176   0.475E-01    0.479E-02
DAV:   5    -0.268592567987E+02    0.85814E-06   -0.35825E-05  4624   0.654E-02    0.442E-03
DAV:   6    -0.268592552940E+02    0.15046E-05   -0.39058E-06  4912   0.251E-02    0.608E-03
DAV:   7    -0.268592554941E+02   -0.20010E-06   -0.42664E-08  2496   0.171E-03
   1 F= -.26859255E+02 E0= -.26859255E+02  d E =-.164828E-07
  in kB      47.50369    47.50369    47.50369     0.00000     0.00000    -0.00000
  external pressure =       47.50 kB  Pullay stress =        0.00 kB

YbGeF7 at 5 GPa, as DFT relaxed it:
P-1; a 5.052, b 5.326, c 7.642, α 84.8, β 82.0, γ 89.9
Yb 2i 0.327 0.821 0.684
Ge 2i 0.215 0.702 0.207
F 2i 0.170 0.746 0.982
F 2i 0.945 0.004 0.758
F 2i 0.901 0.538 0.256
F 2i 0.699 0.861 0.510
F 2i 0.254 0.651 0.438
F 2i 0.612 0.587 0.827
F 2i 0.527 0.875 0.169
Yb has 8 F at 2.14–2.31 Å; Ge has 6 F at 1.76–1.80 Å.

VASP's OSZICAR for YbGeF7 at 5 GPa, and the stress from its OUTCAR, to which the script adds a correction for the finite basis (the Pulay stress):
       N       E                     dE             d eps       ncg     rms          rms(c)
DAV:   1     0.402167078418E+04    0.40217E+04   -0.74425E+04 30315   0.894E+03
DAV:   2     0.129874444998E+04   -0.27229E+04   -0.23859E+04 25449   0.236E+03
DAV:   3     0.404371204976E+02   -0.12583E+04   -0.11692E+04 25203   0.775E+02
DAV:   4    -0.219961023660E+03   -0.26040E+03   -0.25536E+03 25713   0.336E+02
DAV:   5    -0.247464774971E+03   -0.27504E+02   -0.27268E+02 28785   0.128E+02
DAV:   6    -0.253976841324E+03   -0.65121E+01   -0.64789E+01 33564   0.469E+01    0.124E+02
DAV:   7    -0.197400701931E+03    0.56576E+02   -0.24660E+01 30576   0.834E+01    0.124E+02
DAV:   8    -0.196474429900E+03    0.92627E+00   -0.62266E+00 33465   0.280E+01    0.846E+01
DAV:   9    -0.194527273309E+03    0.19472E+01   -0.10901E+01 30504   0.956E+01    0.457E+01
DAV:  10    -0.196154777727E+03   -0.16275E+01   -0.90033E+00 29631   0.658E+01    0.344E+01
DAV:  11    -0.196574241645E+03   -0.41946E+00   -0.43970E+00 30117   0.204E+01    0.666E+01
DAV:  12    -0.196594553041E+03   -0.20311E-01   -0.46957E-01 31287   0.815E+00    0.586E+01
DAV:  13    -0.196580777946E+03    0.13775E-01   -0.13079E-01 32916   0.331E+00    0.672E+01
DAV:  14    -0.196476868430E+03    0.10391E+00   -0.10804E-02 33024   0.491E+00    0.616E+01
DAV:  15    -0.196374115339E+03    0.10275E+00   -0.27626E-02 30198   0.465E+00    0.503E+01
DAV:  16    -0.196144289055E+03    0.22983E+00   -0.95408E-02 31458   0.967E+00    0.463E+01
DAV:  17    -0.195537660942E+03    0.60663E+00   -0.14691E+00 31791   0.704E+01    0.913E+01
DAV:  18    -0.195544454883E+03   -0.67939E-02   -0.16089E+00 31485   0.666E+01    0.292E+01
DAV:  19    -0.195581729649E+03   -0.37275E-01   -0.76124E-01 28290   0.162E+01    0.262E+01
DAV:  20    -0.195580782558E+03    0.94709E-03   -0.13819E-01 29469   0.494E+00    0.226E+01
DAV:  21    -0.195577363716E+03    0.34188E-02   -0.28404E-02 31161   0.338E+00    0.222E+01
DAV:  22    -0.195575600432E+03    0.17633E-02   -0.73618E-03 32070   0.353E+00    0.213E+01
DAV:  23    -0.195558032154E+03    0.17568E-01   -0.10711E-02 30243   0.872E+00    0.165E+01
DAV:  24    -0.195550066416E+03    0.79657E-02   -0.26939E-02 30837   0.583E+00    0.131E+01
DAV:  25    -0.195557391886E+03   -0.73255E-02   -0.37935E-02 32772   0.299E+00    0.115E+01
DAV:  26    -0.195559029454E+03   -0.16376E-02   -0.45622E-03 32934   0.126E+00    0.115E+01
DAV:  27    -0.195559731270E+03   -0.70182E-03   -0.77559E-04 28308   0.220E+00    0.116E+01
DAV:  28    -0.195560586235E+03   -0.85496E-03   -0.61128E-02 24609   0.132E+01    0.105E+01
DAV:  29    -0.195560019059E+03    0.56718E-03   -0.97207E-03 28497   0.134E+00    0.917E+00
DAV:  30    -0.195559772753E+03    0.24631E-03   -0.12362E-03 31647   0.108E+00    0.898E+00
DAV:  31    -0.195561061054E+03   -0.12883E-02   -0.21270E-03 28137   0.264E+00    0.877E+00
DAV:  32    -0.195561743017E+03   -0.68196E-03   -0.16263E-03 27795   0.250E+00    0.799E+00
DAV:  33    -0.195561745976E+03   -0.29593E-05   -0.28921E-03 31134   0.128E+00    0.614E+00
DAV:  34    -0.195561780307E+03   -0.34330E-04   -0.44716E-04 30378   0.911E-01    0.528E+00
DAV:  35    -0.195561821615E+03   -0.41309E-04   -0.24630E-04 29532   0.301E-01    0.411E+00
DAV:  36    -0.195561835748E+03   -0.14133E-04   -0.13106E-04 26022   0.591E-01    0.316E+00
DAV:  37    -0.195561915883E+03   -0.80136E-04   -0.29372E-04 29361   0.727E-01    0.171E+00
DAV:  38    -0.195561945515E+03   -0.29631E-04   -0.17899E-04 29145   0.275E-01    0.127E+00
DAV:  39    -0.195561947414E+03   -0.18999E-05   -0.45537E-05 18669   0.157E-01
   1 F= -.19556195E+03 E0= -.19556195E+03  d E =-.575953E-60  mag=     2.0000
  in kB      47.90262    47.71706    50.50243    -0.25759     1.65756     0.91509
  external pressure =       48.71 kB  Pullay stress =        0.00 kB

LaGeF7 at 5 GPa, as DFT relaxed it:
P-1; a 4.440, b 6.859, c 6.921, α 106.7, β 103.0, γ 90.1
La 2i 0.844 0.172 0.247
Ge 2i 0.646 0.316 0.726
F 2i 0.203 0.919 0.407
F 2i 0.065 0.561 0.358
F 2i 0.593 0.709 0.533
F 2i 0.350 0.180 0.778
F 2i 0.507 0.557 0.825
F 2i 0.897 0.317 0.963
F 2i 0.281 0.067 0.095
La has 12 F at 2.41–2.76 Å; Ge has 6 F at 1.77–1.82 Å.

VASP's OSZICAR for LaGeF7 at 5 GPa, and the stress from its OUTCAR, to which the script adds a correction for the finite basis (the Pulay stress):
       N       E                     dE             d eps       ncg     rms          rms(c)
DAV:   1    -0.187770921124E+03   -0.18777E+03   -0.43402E+00 14424   0.240E+01    0.348E+00
DAV:   2    -0.187777291263E+03   -0.63701E-02   -0.74379E-01 16296   0.974E+00    0.401E+00
DAV:   3    -0.187778553754E+03   -0.12625E-02   -0.68838E-02 16296   0.203E+00    0.337E+00
DAV:   4    -0.187771630098E+03    0.69237E-02   -0.40173E-02 15704   0.305E+00    0.122E+00
DAV:   5    -0.187772193380E+03   -0.56328E-03   -0.71823E-03 16296   0.834E-01    0.252E-01
DAV:   6    -0.187772167983E+03    0.25397E-04   -0.18516E-03 16232   0.408E-01    0.219E-01
DAV:   7    -0.187772207985E+03   -0.40002E-04   -0.40404E-04 16272   0.203E-01    0.945E-02
DAV:   8    -0.187772259500E+03   -0.51514E-04   -0.35971E-05 10072   0.787E-02    0.358E-02
DAV:   9    -0.187772260009E+03   -0.50905E-06   -0.48462E-05 12000   0.646E-02
   1 F= -.18777226E+03 E0= -.18777226E+03  d E =-.130944E-34
  in kB      44.42928    44.45946    44.42052     0.00553    -0.01409    -0.00195
  external pressure =       44.44 kB  Pullay stress =        0.00 kB
